# Phonons of InAg3N6O18 in DFT: In3Ag3N4O16

Calculated with VASP (r²SCAN+rVV10) and phonopy.

## The displacements

| Run | Atom | Displacement (Å) | Energy above the undisplaced cell (meV) | Restoring force over displacement (eV/Å²) | Electronic steps |
| --- | --- | --- | --- | --- | --- |
| 1 | N 1 | −0.0101 0.0061 0.0162 | 14.07 | 70.587 | 10 |
| 2 | N 1 | −0.0120 0.0073 −0.0142 | 7.77 | 38.551 | 10 |
| 3 | N 1 | −0.0159 −0.0121 0.0000 | 14.78 | 72.410 | 10 |
| 4 | N 4 | −0.0101 0.0061 0.0162 | 8.68 | 43.057 | 11 |
| 5 | N 4 | −0.0120 0.0073 −0.0142 | 15.14 | 73.510 | 10 |
| 6 | N 4 | −0.0159 −0.0121 0.0000 | 8.86 | 44.258 | 10 |
| 7 | N 7 | −0.0101 0.0061 0.0162 | 10.84 | 54.590 | 10 |
| 8 | N 7 | −0.0120 0.0073 −0.0142 | 8.55 | 41.964 | 10 |
| 9 | N 7 | −0.0159 −0.0121 0.0000 | 14.56 | 73.675 | 10 |
| 10 | N 10 | −0.0101 0.0061 0.0162 | 5.90 | 29.460 | 10 |
| 11 | N 10 | −0.0120 0.0073 −0.0142 | 15.54 | 78.619 | 10 |
| 12 | N 10 | −0.0159 −0.0121 0.0000 | 12.87 | 64.937 | 10 |
| 13 | N 13 | −0.0101 0.0061 0.0162 | 13.06 | 64.091 | 10 |
| 14 | N 13 | −0.0120 0.0073 −0.0142 | 13.58 | 68.503 | 10 |
| 15 | N 13 | −0.0159 −0.0121 0.0000 | 9.07 | 46.201 | 10 |
| 16 | N 16 | −0.0101 0.0061 0.0162 | 10.31 | 50.992 | 10 |
| 17 | N 16 | −0.0120 0.0073 −0.0142 | 10.50 | 52.157 | 10 |
| 18 | N 16 | −0.0159 −0.0121 0.0000 | 17.07 | 84.259 | 10 |
| 19 | O 19 | −0.0101 0.0061 0.0162 | 5.40 | 26.892 | 10 |
| 20 | O 19 | −0.0120 0.0073 −0.0142 | 2.92 | 15.629 | 10 |
| 21 | O 19 | −0.0159 −0.0121 0.0000 | 4.71 | 23.050 | 10 |
| 22 | O 22 | −0.0101 0.0061 0.0162 | 1.49 | 8.440 | 10 |
| 23 | O 22 | −0.0120 0.0073 −0.0142 | 7.53 | 37.164 | 10 |
| 24 | O 22 | −0.0159 −0.0121 0.0000 | 9.51 | 45.521 | 10 |
| 25 | O 25 | −0.0101 0.0061 0.0162 | 4.95 | 24.217 | 10 |
| 26 | O 25 | −0.0120 0.0073 −0.0142 | 5.27 | 25.349 | 10 |
| 27 | O 25 | −0.0159 −0.0121 0.0000 | 3.96 | 19.647 | 10 |
| 28 | O 28 | −0.0101 0.0061 0.0162 | 3.83 | 19.485 | 10 |
| 29 | O 28 | −0.0120 0.0073 −0.0142 | 8.52 | 42.317 | 10 |
| 30 | O 28 | −0.0159 −0.0121 0.0000 | 4.85 | 25.226 | 10 |
| 31 | O 31 | −0.0101 0.0061 0.0162 | 2.19 | 11.866 | 10 |
| 32 | O 31 | −0.0120 0.0073 −0.0142 | 1.91 | 9.516 | 10 |
| 33 | O 31 | −0.0159 −0.0121 0.0000 | 13.12 | 63.804 | 10 |
| 34 | O 34 | −0.0101 0.0061 0.0162 | 7.10 | 35.144 | 10 |
| 35 | O 34 | −0.0120 0.0073 −0.0142 | 4.23 | 22.050 | 10 |
| 36 | O 34 | −0.0159 −0.0121 0.0000 | 3.64 | 19.449 | 10 |
| 37 | O 37 | −0.0101 0.0061 0.0162 | 1.38 | 6.002 | 10 |
| 38 | O 37 | −0.0120 0.0073 −0.0142 | 4.03 | 20.753 | 10 |
| 39 | O 37 | −0.0159 −0.0121 0.0000 | 5.14 | 27.414 | 10 |
| 40 | O 40 | −0.0101 0.0061 0.0162 | 4.97 | 22.799 | 10 |
| 41 | O 40 | −0.0120 0.0073 −0.0142 | 3.03 | 14.656 | 10 |
| 42 | O 40 | −0.0159 −0.0121 0.0000 | 5.57 | 27.284 | 10 |
| 43 | O 43 | −0.0101 0.0061 0.0162 | 4.51 | 21.211 | 10 |
| 44 | O 43 | −0.0120 0.0073 −0.0142 | 3.04 | 15.591 | 10 |
| 45 | O 43 | −0.0159 −0.0121 0.0000 | 12.19 | 61.099 | 10 |
| 46 | O 46 | −0.0101 0.0061 0.0162 | 2.63 | 13.408 | 10 |
| 47 | O 46 | −0.0120 0.0073 −0.0142 | 3.39 | 16.648 | 10 |
| 48 | O 46 | −0.0159 −0.0121 0.0000 | 5.29 | 25.540 | 10 |
| 49 | O 49 | −0.0101 0.0061 0.0162 | 2.83 | 14.177 | 10 |
| 50 | O 49 | −0.0120 0.0073 −0.0142 | 10.42 | 54.664 | 10 |
| 51 | O 49 | −0.0159 −0.0121 0.0000 | 1.72 | 9.554 | 10 |
| 52 | O 52 | −0.0101 0.0061 0.0162 | 8.49 | 43.891 | 10 |
| 53 | O 52 | −0.0120 0.0073 −0.0142 | 2.01 | 7.612 | 10 |
| 54 | O 52 | −0.0159 −0.0121 0.0000 | 3.08 | 17.530 | 10 |
| 55 | O 55 | −0.0101 0.0061 0.0162 | 5.76 | 28.228 | 10 |
| 56 | O 55 | −0.0120 0.0073 −0.0142 | 6.67 | 32.885 | 10 |
| 57 | O 55 | −0.0159 −0.0121 0.0000 | 1.95 | 10.212 | 10 |
| 58 | O 58 | −0.0101 0.0061 0.0162 | 4.66 | 26.431 | 10 |
| 59 | O 58 | −0.0120 0.0073 −0.0142 | 3.18 | 16.707 | 10 |
| 60 | O 58 | −0.0159 −0.0121 0.0000 | 5.49 | 28.020 | 10 |
| 61 | O 61 | −0.0101 0.0061 0.0162 | 2.30 | 11.241 | 10 |
| 62 | O 61 | −0.0120 0.0073 −0.0142 | 3.12 | 15.576 | 10 |
| 63 | O 61 | −0.0159 −0.0121 0.0000 | 11.50 | 57.791 | 10 |
| 64 | O 64 | −0.0101 0.0061 0.0162 | 9.55 | 49.145 | 10 |
| 65 | O 64 | −0.0120 0.0073 −0.0142 | 2.71 | 13.387 | 10 |
| 66 | O 64 | −0.0159 −0.0121 0.0000 | 2.56 | 10.110 | 10 |
| 67 | O 67 | −0.0101 0.0061 0.0162 | 1.26 | 6.045 | 10 |
| 68 | O 67 | −0.0120 0.0073 −0.0142 | 8.96 | 45.286 | 10 |
| 69 | O 67 | −0.0159 −0.0121 0.0000 | 2.92 | 14.765 | 10 |
| 70 | O 70 | −0.0101 0.0061 0.0162 | 5.62 | 26.694 | 10 |
| 71 | O 70 | −0.0120 0.0073 −0.0142 | 6.76 | 33.925 | 10 |
| 72 | O 70 | −0.0159 −0.0121 0.0000 | 4.51 | 22.944 | 10 |
| 73 | Ag 73 | −0.0101 0.0061 0.0162 | 0.44 | 2.899 | 10 |
| 74 | Ag 73 | −0.0120 0.0073 −0.0142 | 0.69 | 4.039 | 10 |
| 75 | Ag 73 | −0.0159 −0.0121 0.0000 | 0.58 | 2.797 | 10 |
| 76 | Ag 76 | −0.0101 0.0061 0.0162 | 0.73 | 3.196 | 10 |
| 77 | Ag 76 | −0.0120 0.0073 −0.0142 | 0.64 | 2.216 | 10 |
| 78 | Ag 76 | −0.0159 −0.0121 0.0000 | 1.03 | 5.637 | 10 |
| 79 | Ag 79 | −0.0101 0.0061 0.0162 | 0.48 | 2.715 | 10 |
| 80 | Ag 79 | −0.0120 0.0073 −0.0142 | 0.31 | 3.168 | 10 |
| 81 | Ag 79 | −0.0159 −0.0121 0.0000 | 0.55 | 3.345 | 10 |
| 82 | In 82 | −0.0101 0.0061 0.0162 | 2.51 | 12.973 | 10 |
| 83 | In 82 | −0.0120 0.0073 −0.0142 | 3.18 | 15.759 | 10 |
| 84 | In 82 | −0.0159 −0.0121 0.0000 | 2.71 | 13.432 | 10 |
| 85 | N 1 | 0.0101 −0.0061 −0.0162 | 13.13 | 65.621 | 10 |
| 86 | N 1 | 0.0120 −0.0073 0.0142 | 7.53 | 37.980 | 10 |
| 87 | N 1 | 0.0159 0.0121 −0.0000 | 15.36 | 78.491 | 10 |
| 88 | N 4 | 0.0101 −0.0061 −0.0162 | 8.85 | 44.557 | 10 |
| 89 | N 4 | 0.0120 −0.0073 0.0142 | 15.18 | 78.157 | 10 |
| 90 | N 4 | 0.0159 0.0121 −0.0000 | 9.07 | 45.360 | 10 |
| 91 | N 7 | 0.0101 −0.0061 −0.0162 | 11.26 | 55.961 | 10 |
| 92 | N 7 | 0.0120 −0.0073 0.0142 | 8.04 | 40.959 | 10 |
| 93 | N 7 | 0.0159 0.0121 −0.0000 | 16.12 | 79.950 | 10 |
| 94 | N 10 | 0.0101 −0.0061 −0.0162 | 5.89 | 29.472 | 10 |
| 95 | N 10 | 0.0120 −0.0073 0.0142 | 15.07 | 74.608 | 10 |
| 96 | N 10 | 0.0159 0.0121 −0.0000 | 13.45 | 66.724 | 10 |
| 97 | N 13 | 0.0101 −0.0061 −0.0162 | 13.44 | 68.596 | 10 |
| 98 | N 13 | 0.0120 −0.0073 0.0142 | 13.46 | 66.830 | 10 |
| 99 | N 13 | 0.0159 0.0121 −0.0000 | 9.15 | 44.902 | 10 |
| 100 | N 16 | 0.0101 −0.0061 −0.0162 | 10.23 | 51.721 | 10 |
| 101 | N 16 | 0.0120 −0.0073 0.0142 | 10.83 | 54.539 | 10 |
| 102 | N 16 | 0.0159 0.0121 −0.0000 | 15.18 | 77.228 | 10 |
| 103 | O 19 | 0.0101 −0.0061 −0.0162 | 5.14 | 25.838 | 10 |
| 104 | O 19 | 0.0120 −0.0073 0.0142 | 3.41 | 16.036 | 10 |
| 105 | O 19 | 0.0159 0.0121 −0.0000 | 4.83 | 24.684 | 10 |
| 106 | O 22 | 0.0101 −0.0061 −0.0162 | 1.81 | 8.023 | 10 |
| 107 | O 22 | 0.0120 −0.0073 0.0142 | 6.79 | 34.392 | 10 |
| 108 | O 22 | 0.0159 0.0121 −0.0000 | 7.75 | 40.819 | 10 |
| 109 | O 25 | 0.0101 −0.0061 −0.0162 | 4.46 | 22.868 | 10 |
| 110 | O 25 | 0.0120 −0.0073 0.0142 | 5.22 | 27.067 | 10 |
| 111 | O 25 | 0.0159 0.0121 −0.0000 | 3.98 | 20.091 | 10 |
| 112 | O 28 | 0.0101 −0.0061 −0.0162 | 4.02 | 19.780 | 10 |
| 113 | O 28 | 0.0120 −0.0073 0.0142 | 9.43 | 47.505 | 10 |
| 114 | O 28 | 0.0159 0.0121 −0.0000 | 5.50 | 26.552 | 10 |
| 115 | O 31 | 0.0101 −0.0061 −0.0162 | 2.54 | 11.792 | 10 |
| 116 | O 31 | 0.0120 −0.0073 0.0142 | 1.95 | 9.788 | 10 |
| 117 | O 31 | 0.0159 0.0121 −0.0000 | 10.61 | 55.103 | 10 |
| 118 | O 34 | 0.0101 −0.0061 −0.0162 | 6.29 | 31.911 | 10 |
| 119 | O 34 | 0.0120 −0.0073 0.0142 | 4.80 | 23.116 | 10 |
| 120 | O 34 | 0.0159 0.0121 −0.0000 | 4.21 | 19.830 | 10 |
| 121 | O 37 | 0.0101 −0.0061 −0.0162 | 1.05 | 6.155 | 10 |
| 122 | O 37 | 0.0120 −0.0073 0.0142 | 4.30 | 20.917 | 10 |
| 123 | O 37 | 0.0159 0.0121 −0.0000 | 6.35 | 30.107 | 10 |
| 124 | O 40 | 0.0101 −0.0061 −0.0162 | 4.53 | 24.724 | 10 |
| 125 | O 40 | 0.0120 −0.0073 0.0142 | 2.81 | 14.517 | 11 |
| 126 | O 40 | 0.0159 0.0121 −0.0000 | 5.55 | 28.321 | 10 |
| 127 | O 43 | 0.0101 −0.0061 −0.0162 | 3.88 | 20.696 | 10 |
| 128 | O 43 | 0.0120 −0.0073 0.0142 | 3.21 | 15.601 | 10 |
| 129 | O 43 | 0.0159 0.0121 −0.0000 | 10.51 | 52.600 | 10 |
| 130 | O 46 | 0.0101 −0.0061 −0.0162 | 2.72 | 13.333 | 10 |
| 131 | O 46 | 0.0120 −0.0073 0.0142 | 3.25 | 16.575 | 10 |
| 132 | O 46 | 0.0159 0.0121 −0.0000 | 4.63 | 24.081 | 11 |
| 133 | O 49 | 0.0101 −0.0061 −0.0162 | 2.81 | 14.007 | 10 |
| 134 | O 49 | 0.0120 −0.0073 0.0142 | 10.02 | 47.724 | 10 |
| 135 | O 49 | 0.0159 0.0121 −0.0000 | 2.08 | 9.431 | 10 |
| 136 | O 52 | 0.0101 −0.0061 −0.0162 | 10.47 | 51.099 | 10 |
| 137 | O 52 | 0.0120 −0.0073 0.0142 | 1.04 | 7.674 | 10 |
| 138 | O 52 | 0.0159 0.0121 −0.0000 | 3.98 | 17.799 | 10 |
| 139 | O 55 | 0.0101 −0.0061 −0.0162 | 5.78 | 29.441 | 10 |
| 140 | O 55 | 0.0120 −0.0073 0.0142 | 5.79 | 29.488 | 10 |
| 141 | O 55 | 0.0159 0.0121 −0.0000 | 2.14 | 10.250 | 10 |
| 142 | O 58 | 0.0101 −0.0061 −0.0162 | 5.45 | 24.112 | 10 |
| 143 | O 58 | 0.0120 −0.0073 0.0142 | 3.56 | 16.967 | 10 |
| 144 | O 58 | 0.0159 0.0121 −0.0000 | 5.54 | 27.164 | 10 |
| 145 | O 61 | 0.0101 −0.0061 −0.0162 | 2.19 | 11.189 | 10 |
| 146 | O 61 | 0.0120 −0.0073 0.0142 | 3.11 | 15.569 | 10 |
| 147 | O 61 | 0.0159 0.0121 −0.0000 | 13.51 | 67.460 | 10 |
| 148 | O 64 | 0.0101 −0.0061 −0.0162 | 8.71 | 42.330 | 10 |
| 149 | O 64 | 0.0120 −0.0073 0.0142 | 2.62 | 13.351 | 10 |
| 150 | O 64 | 0.0159 0.0121 −0.0000 | 1.50 | 10.203 | 10 |
| 151 | O 67 | 0.0101 −0.0061 −0.0162 | 1.22 | 6.325 | 10 |
| 152 | O 67 | 0.0120 −0.0073 0.0142 | 10.59 | 52.659 | 10 |
| 153 | O 67 | 0.0159 0.0121 −0.0000 | 2.95 | 14.553 | 10 |
| 154 | O 70 | 0.0101 −0.0061 −0.0162 | 5.40 | 28.439 | 10 |
| 155 | O 70 | 0.0120 −0.0073 0.0142 | 6.22 | 31.030 | 10 |
| 156 | O 70 | 0.0159 0.0121 −0.0000 | 4.55 | 22.294 | 10 |
| 157 | Ag 73 | 0.0101 −0.0061 −0.0162 | 0.71 | 2.889 | 10 |
| 158 | Ag 73 | 0.0120 −0.0073 0.0142 | 0.94 | 4.028 | 10 |
| 159 | Ag 73 | 0.0159 0.0121 −0.0000 | 0.56 | 2.889 | 10 |
| 160 | Ag 76 | 0.0101 −0.0061 −0.0162 | 0.57 | 3.193 | 10 |
| 161 | Ag 76 | 0.0120 −0.0073 0.0142 | 0.24 | 2.248 | 10 |
| 162 | Ag 76 | 0.0159 0.0121 −0.0000 | 1.25 | 5.659 | 10 |
| 163 | Ag 79 | 0.0101 −0.0061 −0.0162 | 0.61 | 2.732 | 10 |
| 164 | Ag 79 | 0.0120 −0.0073 0.0142 | 0.95 | 3.133 | 10 |
| 165 | Ag 79 | 0.0159 0.0121 −0.0000 | 0.77 | 3.289 | 10 |
| 166 | In 82 | 0.0101 −0.0061 −0.0162 | 2.68 | 13.094 | 10 |
| 167 | In 82 | 0.0120 −0.0073 0.0142 | 3.10 | 15.747 | 10 |
| 168 | In 82 | 0.0159 0.0121 −0.0000 | 2.65 | 13.376 | 10 |

## The run that the report quotes

```
DAV:   4    -0.746853652830E+03   -0.47188E-02   -0.85344E-02  1504   0.199E+00    0.101E+00
DAV:   5    -0.746850398327E+03    0.32545E-02   -0.13977E-02  1520   0.104E+00    0.216E-01
DAV:   6    -0.746849880805E+03    0.51752E-03   -0.59742E-03  1544   0.424E-01    0.262E-01
DAV:   7    -0.746849994317E+03   -0.11351E-03   -0.10023E-03  1528   0.215E-01    0.229E-01
DAV:   8    -0.746849999591E+03   -0.52740E-05   -0.13431E-04  1520   0.103E-01    0.140E-01
DAV:   9    -0.746849994336E+03    0.52549E-05   -0.58351E-05  1400   0.570E-02    0.697E-02
DAV:  10    -0.746849994624E+03   -0.28848E-06   -0.74272E-06   680   0.320E-02
   1 F= -.74684999E+03 E0= -.74684999E+03  d E =-.181600E-39
```

```
  FREE ENERGIE OF THE ION-ELECTRON SYSTEM (eV)
  ---------------------------------------------------
  free  energy   TOTEN  =      -746.84999462 eV

  energy  without entropy=     -746.84999462  energy(sigma->0) =     -746.84999462
 POSITION                                       TOTAL-FORCE (eV/Angst)
 -----------------------------------------------------------------------------------
     -7.42639      4.21719     -3.98622        -1.434038     -0.698850     -0.028240
     -9.59566     -2.50265     -3.97629         0.014142     -0.000554     -0.005344
     -7.68364      0.34544      3.57964         0.011817      0.001824     -0.000745
    -12.83814      0.38088     -3.82720         0.011079      0.006477      0.012883
     -6.21856      0.36540     -3.82687         0.008616     -0.000996      0.006631
    -13.07949     -3.47874      3.73865         0.007697     -0.018535      0.013468
     -4.45583     -0.60975      0.67213        -0.001760     -0.011221      0.013131
    -17.69499     -0.57879      0.67148        -0.009747     -0.025802     -0.002679
    -11.07541     -0.59427      0.67180        -0.005254     -0.016788      0.012161
     -7.45710      0.40934     -0.30506        -0.006664     -0.003804     -0.002799
     -0.83752      0.39386     -0.30473        -0.016198     -0.032676     -0.000455
    -14.07669      0.42482     -0.30538        -0.003047     -0.001459      0.000199
    -11.24298      3.17270     -1.12076         0.001334     -0.008856     -0.006352
    -13.39636     -3.53501     -1.11085         0.012877     -0.006518      0.004141
     -6.77678     -3.55048     -1.11053        -0.002289     -0.006554     -0.006371
     -9.50401      0.63204     -5.21154         0.026626      0.028444     -0.001377
     -7.59198      3.48012      2.34439         0.012587      0.016744     -0.004756
     -9.74536     -3.22758      2.35430         0.011103      0.026219     -0.018753
     -7.94587      3.47726     -4.91977         0.249771      0.199040      0.120364
    -14.80680     -0.36688      2.64575        -0.004892      0.008789     -0.010039
     -8.18722     -0.38236      2.64607        -0.004250      0.003982     -0.011929
    -13.25083      0.95700      0.41837         0.014973      0.023124      0.011682
     -6.63125      0.94153      0.41869         0.016825      0.025419      0.012278
     -8.78463     -5.76618      0.42860         0.023472      0.033275      0.016541
    -13.22908     -0.14362     -4.91329         0.003319     -0.015691     -0.004578
    -11.31705      2.70447      2.64265         0.008805     -0.008776      0.000704
     -4.69747      2.68900      2.64297         0.006468     -0.005245     -0.004715
     -5.77014      3.44415     -1.41130        -0.018175      0.002537     -0.008062
     -7.92352     -3.26356     -1.40139        -0.012302     -0.004598     -0.000270
    -12.38972      3.45962     -1.41162        -0.013780     -0.004988     -0.000021
     -3.71871      0.33356      0.87707         0.008431      0.033142      0.003731
    -16.95787      0.36451      0.87642         0.017354      0.043004      0.010071
    -10.33829      0.34904      0.87674         0.013699      0.034719      0.006353
    -17.90412     -1.06349     -0.45909        -0.009304     -0.008220      0.000036
    -11.28454     -1.07897     -0.45876        -0.009990     -0.011458     -0.015121
     -4.66496     -1.09444     -0.45844        -0.010571     -0.013193     -0.017588
    -14.36974     -0.82001     -0.18797        -0.010895     -0.023818     -0.009551
     -7.75015     -0.83548     -0.18765        -0.011968     -0.022825     -0.007755
     -5.83813      2.01260      7.36828        -0.005877     -0.004229     -0.023934
     -5.04516     -1.17009      1.69420         0.007426     -0.013663     -0.009650
     -9.51137      5.55309      1.68396         0.016509     -0.005075     -0.000397
    -11.66475     -1.15462      1.69387         0.011539     -0.011720     -0.010333
    -15.06859     -2.07952     -4.02681         0.904959      0.384991     -0.031623
    -13.15656      0.76856      3.52912         0.008094      0.005295     -0.011381
     -6.53698      0.75309      3.52944         0.010436      0.005853     -0.013044
    -12.75021      1.64482     -3.80922         0.006565     -0.001999      0.003415
     -6.13062      1.62934     -3.80889         0.016528     -0.000553      0.009446
    -12.99156     -2.21480      3.75662         0.007423      0.014976      0.001433
    -12.53739     -0.30423     -2.85546        -0.015073     -0.005572     -0.006174
     -5.91781     -0.31971     -2.85513        -0.013117     -0.002826     -0.004113
    -12.77874     -4.16385      4.71038        -0.015487      0.005526     -0.009770
     -8.22648      4.51027     -3.04863         0.261956      0.074892     -0.058657
    -10.37986     -2.19744     -3.03872        -0.014389     -0.020987      0.034939
     -8.46783      0.65065      4.51721        -0.013626     -0.021583      0.032227
     -6.31317     -3.39534      0.07990         0.003247     -0.014006      0.005190
    -10.77937      3.32784      0.06967         0.004958     -0.013040      0.006288
    -12.93275     -3.37987      0.07958        -0.000500     -0.017547     -0.005281
     -8.89444      1.10311     -6.26914        -0.027740      0.013230      0.015398
     -6.98241      3.95120      1.28680        -0.018003      0.020580      0.013701
     -9.13579     -2.75651      1.29671        -0.020200      0.018688      0.017242
    -10.46577     -0.09548     -5.38203        -0.017060     -0.023829     -0.002733
     -8.55374      2.75261      2.17391        -0.006670     -0.017162     -0.001806
    -10.70712     -3.95510      2.18382        -0.007306     -0.019237     -0.000568
    -10.42640      2.71065     -1.96583         0.014187      0.023860      0.004173
    -12.57978     -3.99706     -1.95592         0.013799      0.027650     -0.001046
    -10.66775     -1.14897      5.60001         0.015525      0.024344      0.002898
     -8.06633      1.03828     -1.20473        -0.007810      0.006669     -0.009867
    -10.21970     -5.66942     -1.19482        -0.008935      0.015597     -0.011745
    -14.68591      1.05376     -1.20505        -0.008441      0.007202     -0.013206
     -9.06970      0.97788     -4.10192         0.001707     -0.018580     -0.008193
     -7.15767      3.82596      3.45402         0.006290     -0.010869     -0.004319
     -9.31105     -2.88174      3.46393         0.011814     -0.013756     -0.000461
     -4.09636      0.14169      3.54633         0.024911      0.007346     -0.001457
    -12.62797     -2.69092     -4.00993         0.024554      0.003104     -0.002827
    -10.71594      0.15716      3.54600        -0.007098      0.010883      0.001886
    -10.06188      0.10490     -2.12037         0.007111     -0.011408      0.001123
     -3.44230      0.08942     -2.12004         0.005087     -0.017513      0.004809
    -16.68146      0.12037     -2.12069        -0.004583     -0.016779      0.007004
     -8.19505      3.33402     -0.75325        -0.015601      0.009608     -0.013838
    -10.34842     -3.37369     -0.74334        -0.012824      0.007422     -0.007807
     -8.43640     -0.52560      6.81260        -0.010391      0.010611     -0.005256
     -6.85540      1.87912     -5.98453        -0.036326      0.031138      0.025287
    -13.71633     -1.96503      1.58098        -0.001337      0.000582      0.008224
     -7.09675     -1.98050      1.58131         0.007900      0.016580     -0.002071
 -----------------------------------------------------------------------------------
    total drift:                                0.002659      0.001752     -0.007573
```

## Frequencies at the wave vectors that the supercell holds, in THz

(0.333, −0.333, 0.333): 0.83 1.01 1.13 1.33 1.49 1.54 1.76 1.90 2.02 2.15 2.34 2.44 2.63 2.72 2.90 3.01 3.13 3.26 3.39 3.56 3.63 3.77 3.91 4.05 4.15 4.36 4.51 4.67 4.71 4.86 4.98 5.17 5.26 5.36 5.63 5.67 5.87 6.02 6.23 6.43 6.90 7.03 7.32 7.95 8.42 8.91 9.06 9.21 21.20 21.21 21.43 21.64 21.85 21.97 22.22 22.28 22.40 22.63 22.83 23.37 23.52 23.59 23.71 23.84 23.88 23.97 30.67 30.82 31.49 31.59 32.01 32.09 37.64 37.88 38.39 38.90 39.81 40.06 44.46 44.92 45.04 45.44 45.88 46.61

Further known sources of error: the phonons' missing dipole–dipole term.
